# Phonons of Te in DFT: Ce2Zn3Te4F6

Calculated with VASP (r²SCAN+rVV10) and phonopy.

## The displacements

| Run | Atom | Displacement (Å) | Energy above the undisplaced cell (meV) | Restoring force over displacement (eV/Å²) | Electronic steps |
| --- | --- | --- | --- | --- | --- |
| 1 | Te 1 | 0.0083 0.0144 −0.0110 | 0.98 | 3.456 | 9 |
| 2 | Te 1 | 0.0167 0.0000 0.0110 | 0.69 | 4.798 | 8 |
| 3 | Te 1 | 0.0083 −0.0144 −0.0110 | 0.42 | 4.952 | 9 |
| 4 | Te 1 | −0.0083 −0.0144 0.0110 | 0.38 | 3.426 | 9 |
| 5 | Te 1 | −0.0167 0.0000 −0.0110 | 1.17 | 4.569 | 9 |
| 6 | Te 1 | −0.0083 0.0144 0.0110 | 1.49 | 4.711 | 9 |

## The run that the report quotes

```
DAV:   3    -0.908831673884E+03    0.32501E-02   -0.57929E-02  2808   0.531E-01    0.232E+00
DAV:   4    -0.908833405830E+03   -0.17319E-02   -0.94900E-03  2608   0.215E-01    0.203E-01
DAV:   5    -0.908833279021E+03    0.12681E-03   -0.86996E-04  2560   0.582E-02    0.166E-01
DAV:   6    -0.908833230942E+03    0.48079E-04   -0.22113E-04  2592   0.308E-02    0.968E-02
DAV:   7    -0.908833241113E+03   -0.10172E-04   -0.97729E-05  2512   0.191E-02    0.182E-02
DAV:   8    -0.908833245120E+03   -0.40069E-05   -0.10707E-05  2432   0.631E-03    0.247E-02
DAV:   9    -0.908833245695E+03   -0.57495E-06   -0.30870E-07  1224   0.141E-03
   1 F= -.90883325E+03 E0= -.90883325E+03  d E =-.100262E-14
```

```
  FREE ENERGIE OF THE ION-ELECTRON SYSTEM (eV)
  ---------------------------------------------------
  free  energy   TOTEN  =      -908.83324570 eV

  energy  without entropy=     -908.83324570  energy(sigma->0) =     -908.83324570
 POSITION                                       TOTAL-FORCE (eV/Angst)
 -----------------------------------------------------------------------------------
      8.38545      1.01249     -9.91986        -0.015952      0.044956      0.059453
      8.37712     -6.74133     -3.96353         0.016969     -0.029415     -0.000853
      8.37712      1.02693      1.98176         0.014850     -0.028977      0.000367
      3.89211      1.02693     -3.96353         0.014200     -0.030618      0.000910
     10.61962     -2.85720      1.98176         0.019389     -0.031934      0.000917
      6.13462     -2.85720     -3.96353         0.014581     -0.029626      0.001549
     10.61962     -2.85720     -3.96353         0.015106     -0.028629     -0.000244
     15.10463     -2.85720     -3.96353         0.012880     -0.030435      0.001231
      8.37712      1.02693     -3.96353         0.014411     -0.028560     -0.000645
     12.86213      1.02693     -3.96353         0.016293     -0.030106     -0.000264
      6.13461      4.91106     -3.96353         0.017745     -0.033470      0.001642
     10.61962      4.91106     -3.96353         0.015281     -0.030271     -0.000631
     10.15581     -0.00000     -7.92705        -0.013170     -0.013845      0.003165
     14.64081     -0.00000     -7.92705        -0.036496      0.002721     -0.001960
     10.15581      0.00000      3.96353        -0.022934      0.004394     -0.011108
      5.67080      0.00000     -1.98176        -0.031943      0.002369     -0.000304
      7.91330      3.88413     -7.92705        -0.034757     -0.002132     -0.003688
      7.91330     -3.88413     -1.98176        -0.031721      0.002096      0.001001
     12.39831     -3.88413     -1.98176        -0.034996      0.000770      0.001089
      7.91330     -3.88413     -7.92705        -0.032505      0.002921     -0.000512
     10.15581     -0.00000     -1.98176        -0.032849      0.001881     -0.000338
     14.64081     -0.00000     -1.98176        -0.034634     -0.000136     -0.002807
      7.91330      3.88413     -1.98176        -0.033146      0.001884     -0.000802
     12.39831      3.88413     -1.98176        -0.033093     -0.000706     -0.003038
      6.13462     -4.91106     -5.94529         0.021800      0.028457     -0.002695
      6.13461      2.85720     -0.00000         0.017925      0.027229      0.000527
     10.61962      2.85720     -0.00000         0.017366      0.028242     -0.000834
      6.13461      2.85720     -5.94529         0.019847      0.030559     -0.001903
     12.86213     -1.02693     -0.00000         0.019245      0.029164     -0.000069
      8.37712     -1.02693     -5.94529         0.015059      0.026837      0.000756
     12.86213     -1.02693     -5.94529         0.018380      0.029174      0.002525
     12.86212      6.74133     -0.00000         0.019096     -0.029383     -0.039930
     10.61962      2.85720     -5.94529         0.017335      0.030124      0.000690
     10.61962     -4.91106      0.00000         0.017614      0.030023     -0.002453
      3.89211     -1.02693     -0.00000         0.016065      0.026400     -0.000212
      8.37712     -1.02693      0.00000         0.016758      0.028042     -0.000531
 -----------------------------------------------------------------------------------
    total drift:                               -0.000045     -0.000084     -0.000016
```

## Frequencies at the wave vectors that the supercell holds, in THz

(−0.333, 0.167, −0.333): 1.05 1.27 1.48 2.31 2.40 2.80 3.94 4.10 4.33

(0.500, 0.500, 0.000): 1.26 1.39 1.55 2.13 2.66 2.74 3.92 4.12 4.42

(−0.333, −0.333, −0.333): 1.41 1.56 1.70 2.33 2.44 2.71 3.90 4.04 4.28

Further known sources of error: the form of the fit or interpolation.
